# Phonons of S1 in DFT: Sn2B2OF8

Calculated with VASP (r²SCAN+rVV10) and phonopy.

## The displacements

| Run | Atom | Displacement (Å) | Energy above the undisplaced cell (meV) | Restoring force over displacement (eV/Å²) | Electronic steps |
| --- | --- | --- | --- | --- | --- |
| 1 | B 1 | 0.0028 0.0170 −0.0101 | 7.25 | 35.784 | 14 |
| 2 | B 1 | −0.0013 0.0011 0.0199 | 7.02 | 34.189 | 12 |
| 3 | B 1 | 0.0169 −0.0107 0.0002 | 6.44 | 32.097 | 12 |
| 4 | B 8 | 0.0028 0.0170 −0.0101 | 7.12 | 35.711 | 10 |
| 5 | B 8 | −0.0013 0.0011 0.0199 | 6.68 | 33.750 | 12 |
| 6 | B 8 | 0.0169 −0.0107 0.0002 | 6.44 | 32.443 | 11 |
| 7 | O 15 | 0.0028 0.0170 −0.0101 | 4.70 | 23.340 | 12 |
| 8 | O 15 | −0.0013 0.0011 0.0199 | 7.51 | 37.905 | 13 |
| 9 | O 15 | 0.0169 −0.0107 0.0002 | 2.36 | 11.398 | 10 |
| 10 | F 22 | 0.0028 0.0170 −0.0101 | 0.68 | 2.952 | 12 |
| 11 | F 22 | −0.0013 0.0011 0.0199 | 1.15 | 7.435 | 12 |
| 12 | F 22 | 0.0169 −0.0107 0.0002 | 1.52 | 6.868 | 10 |
| 13 | F 29 | 0.0028 0.0170 −0.0101 | 1.99 | 10.149 | 11 |
| 14 | F 29 | −0.0013 0.0011 0.0199 | 1.17 | 5.606 | 12 |
| 15 | F 29 | 0.0169 −0.0107 0.0002 | 2.46 | 12.338 | 11 |
| 16 | F 36 | 0.0028 0.0170 −0.0101 | 3.97 | 19.512 | 12 |
| 17 | F 36 | −0.0013 0.0011 0.0199 | 2.54 | 12.412 | 12 |
| 18 | F 36 | 0.0169 −0.0107 0.0002 | 1.63 | 8.332 | 12 |
| 19 | F 43 | 0.0028 0.0170 −0.0101 | 1.27 | 6.455 | 10 |
| 20 | F 43 | −0.0013 0.0011 0.0199 | 2.76 | 13.740 | 13 |
| 21 | F 43 | 0.0169 −0.0107 0.0002 | 4.18 | 20.929 | 12 |
| 22 | F 50 | 0.0028 0.0170 −0.0101 | 1.48 | 8.013 | 10 |
| 23 | F 50 | −0.0013 0.0011 0.0199 | 1.87 | 9.278 | 13 |
| 24 | F 50 | 0.0169 −0.0107 0.0002 | 4.14 | 20.864 | 12 |
| 25 | F 57 | 0.0028 0.0170 −0.0101 | 0.66 | 3.534 | 12 |
| 26 | F 57 | −0.0013 0.0011 0.0199 | 1.59 | 6.731 | 12 |
| 27 | F 57 | 0.0169 −0.0107 0.0002 | 1.11 | 5.805 | 12 |
| 28 | F 64 | 0.0028 0.0170 −0.0101 | 5.94 | 30.037 | 12 |
| 29 | F 64 | −0.0013 0.0011 0.0199 | 1.53 | 7.695 | 12 |
| 30 | F 64 | 0.0169 −0.0107 0.0002 | 2.55 | 12.752 | 12 |
| 31 | F 71 | 0.0028 0.0170 −0.0101 | 2.90 | 14.412 | 11 |
| 32 | F 71 | −0.0013 0.0011 0.0199 | 3.48 | 17.054 | 12 |
| 33 | F 71 | 0.0169 −0.0107 0.0002 | 3.15 | 15.233 | 12 |
| 34 | Sn 78 | 0.0028 0.0170 −0.0101 | 0.94 | 4.487 | 12 |
| 35 | Sn 78 | −0.0013 0.0011 0.0199 | 1.98 | 10.224 | 12 |
| 36 | Sn 78 | 0.0169 −0.0107 0.0002 | 0.99 | 5.128 | 12 |
| 37 | Sn 85 | 0.0028 0.0170 −0.0101 | 1.57 | 7.196 | 11 |
| 38 | Sn 85 | −0.0013 0.0011 0.0199 | 2.65 | 12.939 | 12 |
| 39 | Sn 85 | 0.0169 −0.0107 0.0002 | 1.29 | 6.798 | 10 |
| 40 | B 1 | −0.0028 −0.0170 0.0101 | 7.64 | 38.654 | 12 |
| 41 | B 1 | 0.0013 −0.0011 −0.0199 | 7.05 | 36.065 | 10 |
| 42 | B 1 | −0.0169 0.0107 −0.0002 | 6.57 | 32.903 | 12 |
| 43 | B 8 | −0.0028 −0.0170 0.0101 | 7.27 | 36.150 | 12 |
| 44 | B 8 | 0.0013 −0.0011 −0.0199 | 6.89 | 34.059 | 13 |
| 45 | B 8 | −0.0169 0.0107 −0.0002 | 6.23 | 30.930 | 12 |
| 46 | O 15 | −0.0028 −0.0170 0.0101 | 4.61 | 23.137 | 12 |
| 47 | O 15 | 0.0013 −0.0011 −0.0199 | 7.21 | 35.657 | 12 |
| 48 | O 15 | −0.0169 0.0107 −0.0002 | 2.26 | 11.531 | 12 |
| 49 | F 22 | −0.0028 −0.0170 0.0101 | 0.52 | 2.976 | 12 |
| 50 | F 22 | 0.0013 −0.0011 −0.0199 | 1.72 | 6.807 | 14 |
| 51 | F 22 | −0.0169 0.0107 −0.0002 | 1.20 | 6.540 | 13 |
| 52 | F 29 | −0.0028 −0.0170 0.0101 | 2.11 | 10.299 | 12 |
| 53 | F 29 | 0.0013 −0.0011 −0.0199 | 1.11 | 5.699 | 12 |
| 54 | F 29 | −0.0169 0.0107 −0.0002 | 2.57 | 12.734 | 12 |
| 55 | F 36 | −0.0028 −0.0170 0.0101 | 3.53 | 17.966 | 12 |
| 56 | F 36 | 0.0013 −0.0011 −0.0199 | 2.56 | 13.000 | 12 |
| 57 | F 36 | −0.0169 0.0107 −0.0002 | 1.71 | 8.283 | 11 |
| 58 | F 43 | −0.0028 −0.0170 0.0101 | 1.34 | 6.474 | 11 |
| 59 | F 43 | 0.0013 −0.0011 −0.0199 | 2.94 | 14.594 | 12 |
| 60 | F 43 | −0.0169 0.0107 −0.0002 | 3.87 | 19.224 | 11 |
| 61 | F 50 | −0.0028 −0.0170 0.0101 | 1.76 | 8.062 | 12 |
| 62 | F 50 | 0.0013 −0.0011 −0.0199 | 1.84 | 9.148 | 13 |
| 63 | F 50 | −0.0169 0.0107 −0.0002 | 4.69 | 23.214 | 13 |
| 64 | F 57 | −0.0028 −0.0170 0.0101 | 0.80 | 3.624 | 12 |
| 65 | F 57 | 0.0013 −0.0011 −0.0199 | 1.24 | 7.274 | 13 |
| 66 | F 57 | −0.0169 0.0107 −0.0002 | 1.17 | 5.467 | 11 |
| 67 | F 64 | −0.0028 −0.0170 0.0101 | 5.43 | 26.740 | 12 |
| 68 | F 64 | 0.0013 −0.0011 −0.0199 | 1.57 | 7.755 | 12 |
| 69 | F 64 | −0.0169 0.0107 −0.0002 | 2.64 | 13.171 | 12 |
| 70 | F 71 | −0.0028 −0.0170 0.0101 | 3.07 | 15.417 | 12 |
| 71 | F 71 | 0.0013 −0.0011 −0.0199 | 3.12 | 15.898 | 13 |
| 72 | F 71 | −0.0169 0.0107 −0.0002 | 2.78 | 14.359 | 12 |
| 73 | Sn 78 | −0.0028 −0.0170 0.0101 | 0.89 | 4.618 | 12 |
| 74 | Sn 78 | 0.0013 −0.0011 −0.0199 | 2.26 | 10.894 | 12 |
| 75 | Sn 78 | −0.0169 0.0107 −0.0002 | 1.12 | 5.289 | 13 |
| 76 | Sn 85 | −0.0028 −0.0170 0.0101 | 1.43 | 7.645 | 11 |
| 77 | Sn 85 | 0.0013 −0.0011 −0.0199 | 2.44 | 12.330 | 12 |
| 78 | Sn 85 | −0.0169 0.0107 −0.0002 | 1.53 | 7.086 | 13 |

## The run that the report quotes

```
DAV:   7    -0.890214436407E+03    0.10916E-03   -0.91404E-04  1584   0.234E-01    0.533E-02
DAV:   8    -0.890214454459E+03   -0.18052E-04   -0.77043E-04  1584   0.157E-01    0.339E-02
DAV:   9    -0.890214389498E+03    0.64961E-04   -0.22938E-04  1512   0.943E-02    0.107E-02
DAV:  10    -0.890214369254E+03    0.20244E-04   -0.32098E-05   936   0.352E-02    0.446E-03
DAV:  11    -0.890214378849E+03   -0.95953E-05   -0.35875E-06   600   0.295E-02    0.172E-03
DAV:  12    -0.890214381875E+03   -0.30253E-05   -0.23611E-06   600   0.214E-02    0.153E-03
DAV:  13    -0.890214382860E+03   -0.98550E-06   -0.18076E-06   576   0.172E-02
   1 F= -.89021438E+03 E0= -.89021438E+03  d E =-.630261E-30
```

```
  FREE ENERGIE OF THE ION-ELECTRON SYSTEM (eV)
  ---------------------------------------------------
  free  energy   TOTEN  =      -890.21438286 eV

  energy  without entropy=     -890.21438286  energy(sigma->0) =     -890.21438286
 POSITION                                       TOTAL-FORCE (eV/Angst)
 -----------------------------------------------------------------------------------
     10.03372     -2.19322      1.17198         0.004064     -0.002278     -0.010207
      4.69271      4.21612      1.09780         0.003706     -0.000362     -0.003526
      9.30502      4.28901      1.12381         0.036712     -0.015377      0.270840
      2.40337      1.24737      6.63935        -0.005229     -0.002090     -0.003615
      7.01567      1.32026      6.66538        -0.000911     -0.006877     -0.009286
      2.36975      7.11199     -4.46978        -0.000288     -0.004251     -0.010016
      5.42141     -2.26611      1.14594        -0.004306      0.000801     -0.011277
      1.33452      0.21244      4.53707         0.003164      0.004795      0.009414
      5.94683      0.28533      4.56311        -0.002565      0.010701      0.008789
      0.60582      6.69467      4.48893         0.002312      0.007338      0.004038
      5.21813      6.76756      4.51497         0.003597      0.003333      0.001372
      8.96487     -3.22815     -0.93030         0.003764      0.001008     -0.002965
      3.62387      3.18119     -1.00447         0.001437      0.005491      0.005400
      8.23617      3.25408     -0.97844         0.047119      0.057178      0.162851
      8.92230      4.31787     -0.24638        -0.220703     -0.124656     -0.766191
      2.02190      1.27512      5.24921        -0.003646     -0.002965     -0.000515
      6.63421      1.34801      5.27524        -0.003997     -0.007023      0.003520
      1.29320      7.75735      5.20107        -0.004286     -0.005497      0.004545
      5.03995     -2.23836     -0.24420        -0.002195     -0.003247      0.004884
      9.65225     -2.16547     -0.21817        -0.003398     -0.001170      0.003281
      4.31125      4.24387     -0.29234        -0.004262     -0.003744     -0.001050
      0.13141      3.33655      4.75343        -0.008997      0.005727      0.008329
      4.74372      3.40944      4.77946        -0.010161      0.005212      0.016440
      9.35602      3.48233      4.80550        -0.010151      0.006357      0.020874
      3.14946     -0.17693     -0.73998        -0.006277      0.004679      0.014600
      7.76176     -0.10404     -0.71394        -0.007697      0.006294      0.012811
      2.42075      6.30530     -0.78812        -0.007194      0.004362      0.011913
      5.47242     -3.07279      4.82760        -0.000046      0.002501      0.003586
      1.39110      4.73627      1.19358         0.000580     -0.001514     -0.001800
      6.00341      4.80916      1.21962        -0.000146     -0.000862     -0.002160
      9.05507     -4.56894      6.83533         0.069660      0.032850      0.040212
      3.71406      1.84041      6.76116         0.004721      0.001617     -0.000884
      8.32637      1.91329      6.78719         0.003333      0.001985      0.000576
      3.68044      7.70502     -4.34796         0.004111     -0.000169     -0.000803
      6.73211     -1.67307      1.26776         0.004752     -0.004346      0.001009
      1.96500      8.99092     -0.23874        -0.002419     -0.007772     -0.002940
      5.01666     -0.38718      5.37697        -0.001912     -0.006480     -0.003083
      9.62897     -0.31429      5.40301        -0.004269     -0.006750     -0.000965
      4.28796      6.09505      5.32883        -0.003153     -0.007321      0.002246
      8.03471     -3.90066     -0.11643        -0.003957     -0.008779      0.003398
      2.69370      2.50868     -0.19060        -0.002536     -0.008252     -0.001253
      7.30600      2.58157     -0.16457        -0.008394     -0.014558     -0.022497
      9.17990     -1.42147      1.98113        -0.004885      0.002236      0.006781
      3.83889      4.98787      1.90695        -0.002955      0.003937      0.003104
      8.45119      5.06076      1.93299        -0.025380      0.049310      0.110552
      1.54955      2.01912      7.44850         0.001949      0.004462      0.003707
      6.16185      2.09201      7.47453        -0.000265      0.006111      0.005071
      1.51593      7.88374     -3.66063        -0.003035      0.005368      0.003642
      4.56759     -1.49436      1.95509         0.000316      0.002722      0.003356
      2.23919     -0.73327      4.00008         0.013323      0.005294     -0.001784
      6.85149     -0.66038      4.02612         0.017956     -0.004754     -0.004569
      1.51049      5.74897      3.95194         0.012691      0.004975     -0.000652
      6.12279      5.82185      3.97798         0.011478      0.007704      0.000979
      9.17445     -3.55624      9.59370         0.010590      0.009057      0.002789
      4.52853      2.23548     -1.54146         0.012716      0.006228     -0.000394
      9.14084      2.30837     -1.51543         0.007091      0.075411      0.022427
      0.84221      0.42666      0.34542        -0.002723      0.000444     -0.004737
      5.45452      0.49954      0.37146        -0.001814     -0.001247     -0.008776
     10.06682      0.57243      0.39749        -0.003382     -0.001459     -0.011144
      4.72582      6.98178      0.32332        -0.002857     -0.001395     -0.011640
      7.77748     -2.39632      5.93904        -0.003098      0.009720     -0.020139
      2.43647      4.01302      5.86486        -0.000508     -0.000227     -0.008134
      7.04878      4.08591      5.89090        -0.000403      0.000757     -0.004872
     10.11434     -3.47938      1.69205        -0.001651     -0.004625      0.003214
      4.77334      2.92996      1.61788         0.000111     -0.005186      0.001035
      9.38564      3.00285      1.64391         0.021888     -0.061245      0.071520
      2.48399     -0.03879      7.15942         0.000935     -0.004182      0.001172
      7.09630      0.03410      7.18546        -0.000573     -0.002160      0.001761
      1.75529      6.44344      7.11128        -0.000158     -0.003369      0.003301
      7.06268      5.89871     -3.92367         0.003169     -0.004935      0.006452
      0.67203      0.82617      3.45136        -0.011535      0.000206     -0.009004
      5.28434      0.89905      3.47739        -0.007639     -0.000939     -0.006844
      9.89664      0.97194      3.50343        -0.008241     -0.001126     -0.005838
      4.55564      7.38129      3.42925        -0.008693      0.000735     -0.005989
      7.60730     -1.99681      9.04497        -0.009357      0.002788     -0.004936
      2.96138      3.79492     -2.09019        -0.009725      0.000831     -0.008146
      7.57368      3.86781     -2.06415         0.060327      0.026686      0.074254
      2.83460      0.48057      1.28445         0.005924      0.002856      0.007916
      7.44691      0.55345      1.31048         0.009160      0.010444      0.009866
      2.10590      6.96280      1.23631         0.005671      0.007366      0.008596
      5.15756     -2.41530      6.85203         0.016589     -0.007365      0.016101
      9.76987     -2.34241      6.87806         0.000553     -0.013596      0.010934
      4.42886      4.06694      6.80389         0.003665      0.001673      0.002527
      9.73625      3.52221     -4.23106         0.012138      0.001893     -0.005300
      2.12696      3.12548      3.93891         0.004760     -0.006265     -0.005494
      6.73927      3.19836      3.96494         0.008374     -0.001787     -0.016896
      1.39826      9.60771      3.89077        -0.001070     -0.003563     -0.020054
      4.44993      0.22961      9.50649         0.001030     -0.005593     -0.010421
      9.75731     -0.31512     -1.52846         0.004500     -0.013058     -0.007097
      4.41631      6.09423     -1.60264        -0.000635     -0.005896     -0.005033
      7.46797     -3.28387      4.01308         0.003745     -0.011129      0.046944
 -----------------------------------------------------------------------------------
    total drift:                               -0.002901     -0.009262      0.001143
```

## Frequencies at the wave vectors that the supercell holds, in THz

(0.143, 0.286, 0.286): 1.12 1.40 1.82 1.99 2.29 2.61 2.97 3.14 3.26 3.52 3.58 4.08 4.52 5.31 5.58 6.25 6.90 7.81 8.82 8.98 9.35 9.73 10.40 11.45 12.32 13.33 14.29 14.66 16.35 17.30 18.53 22.03 23.95 27.40 29.21 30.54 30.91 32.40 34.06

(−0.286, 0.429, 0.429): 1.14 1.52 1.65 2.22 2.45 2.68 3.00 3.33 3.41 3.69 3.92 4.22 4.61 5.26 5.56 6.15 6.96 8.34 8.60 8.93 9.07 9.54 10.67 11.32 12.22 13.31 14.34 14.72 16.35 17.29 18.48 21.93 23.92 27.92 29.56 30.64 31.11 31.90 33.29

(−0.429, 0.143, 0.143): 1.18 1.48 1.64 2.13 2.38 2.75 3.01 3.26 3.60 3.82 3.97 4.21 4.45 5.33 5.49 6.28 6.98 8.21 8.78 8.93 9.19 9.60 10.91 11.58 12.03 13.38 14.13 14.72 16.41 17.22 18.36 22.02 23.75 28.24 29.71 30.70 31.19 31.58 32.96
